# Electron–phonon coupling and superconductivity: BaTi4Ge8, polymorph S4

The DFT runs are in VASP (r²SCAN+rVV10).

BaTi4Ge8 is treated as an alloy, with no charges.

Electron–phonon coupling of polymorph S4, by frozen phonons at Γ alone, in the cell of 39 atoms (r²SCAN+rVV10, on the modes of the learned potential PET-MAD, with each group's stiffness from DFT; 3 patterns of signs; Gaussians of 0.15 eV in the average over the Fermi surface)
Structure: S4 (Amm2), 39 atoms
| Quantity | Value | Error bar |
| --- | --- | --- |
| Coupling λ | 0.33 | ±0.01 |
| Logarithmic mean phonon (K) | 183 | not estimated |
| Sommerfeld coefficient, with the factor 1 + λ (mJ/(K² mol of atoms)) | 1.11 | ±0.01 |

Superconducting temperature by Allen and Dynes's formula (K)
| Coulomb repulsion μ*, a setting | At λ = 0.33 | At λ = 0.32 | At λ = 0.34 |
| --- | --- | --- | --- |
| 0 | 2.4 | 2.1 | 2.7 |
| 0.1 | 0.22 | 0.15 | 0.30 |
| 0.13 | 0.06 | 0.03 | 0.09 |
| 0.16 | under 0.01 | under 0.01 | 0.01 |

By group of phonons
| Frequency (THz) | Modes | Part of λ | DFT's stiffness over PET-MAD's |
| --- | --- | --- | --- |
| 1.6 | 9 | 0.061 ± 0.004 | 1.16 |
| 2.8 | 19 | 0.088 ± 0.008 | 1.10 |
| 4.2 | 25 | 0.066 ± 0.006 | 1.07 |
| 6.0 | 24 | 0.037 ± 0.003 | 1.05 |
| 7.6 | 37 | 0.079 ± 0.005 | 1.00 |

Against the smearing. λ and the Sommerfeld coefficient take the density of states at 0.05 eV, 0.355 per eV and atom, the narrowest width that agrees within a tenth with the 0.356 of the carriers' calculation, which interpolates the bands and smears them as at 300 K. Their difference is taken as its error, which that choice keeps under a tenth.
| Gaussians' width (eV) | States per eV and atom at the Fermi level | λ in 39 atoms, at a fixed density of states |
| --- | --- | --- |
| 0.05 | 0.3550 | 0.335 |
| 0.1 | 0.3658 | 0.330 |
| 0.15 | 0.3680 | 0.331 |
| 0.2 | 0.3734 | 0.336 |
| 0.3 | 0.3902 | 0.337 |

Sources of the error bar on λ
| Sampling | Difference from the smaller cell, its sampling included | Gaussians' width in the average | In the density of states | In quadrature |
| --- | --- | --- | --- | --- |
| 0.012 | not tested | 0.006 | 0.001 | 0.014 |

Limits
On this mesh pairs of different states have all the weight, so the states' own shifts add nothing to λ, which no bar covers.
The supercell is the primitive cell, so only the phonons at Γ are sampled, and no acoustic ones. No bar covers that, and it may be the largest error.
A supercell of 117 atoms wasn't run, so λ's change with the cell's size is untested.
The Coulomb repulsion μ* wasn't calculated, so the temperature is given for several settings, and always with the same mean phonon.
Every mode takes its group's mean correction to the stiffness, though the coupling itself softens the modes that couple most. Using the mean therefore tends to underestimate λ, which no bar covers.
The theory is isotropic and harmonic. Spin polarisation, spin fluctuations and spin–orbit coupling are left out, and no bar covers those or the functional's error.

Wall time and hardware
Phonons by finite displacements in PET-MAD, supercells of 117 and 39 atoms: 1100 s of wall time on 16 virtual x86-64 CPUs (Intel(R) Xeon(R) Processor @ 2.80GHz), loading included
VASP, r²SCAN+rVV10, 39 atoms on 98 wave vectors: 3554 s of wall time on 60 virtual x86-64 CPUs
VASP, r²SCAN+rVV10, displaced supercell of 39 atoms on 21 wave vectors: a median of 720 s of wall time each over 30 runs, on 60 virtual x86-64 CPUs
